# Charges and bonding: Cr2SnCl10, polymorph S3

The nominal charges in Cr2SnCl10 are Cr +3, Sn +4 and Cl -1.

Charges and bonding of Cr2SnCl10 in polymorph S3
Structure: S3 (C2), 52 atoms
Spins: parallel, the lowest order found in this cell; U − J: Cr 2.3 eV, as calculated in VASP for this composition, chosen within the range tried to match HSE06's moment
Method: Bader basins of the density in r²SCAN+U with rVV10, by critic2

Bader charges (e) and basin volumes (Å³), as each element's mean (± is the change with lighter settings and to HSE06, and at least 0.01)
Cr: +1.69 ± 0.03, nominal charge +3, volume 8.9
Sn: +2.05 ± 0.01, nominal charge +4, volume 16.0
Cl: -0.54 ± 0.01, nominal charge -1, volume 32.6, sites from -0.57 to -0.51
Nominal charges are assumed with the formula, for every polymorph alike, and need not be this structure's oxidation states

Hirshfeld charges (e), as each element's mean
Cr +0.44, Sn +0.52, Cl -0.14

Least density on the line between neighbours (e/Å³), as a mean, with their mean distance and the ELF there
Sn–Cl: 0.66 at 2.30 Å, ELF 0.41
Cr–Cl: 0.44 at 2.34 Å, ELF 0.19

Range of the smooth density's electrostatic energy at the nuclei, among each element's sites (eV; not core levels: no exchange, correlation or one-centre terms)
Cr 0.03, Sn 0.00, Cl 0.20

Moments of 0.1 μB or more, in spheres (radii Cr 1.06 Å; the spin outside is missed, so projected moments can be larger)
Cr +2.75, +2.75, +2.75, +2.75, +2.75, +2.75, +2.75, +2.75

Wall time and hardware
r²SCAN+rVV10+U, self-consistent (for the charges), in VASP at 600 eV, 52 atoms of S3 (C2), 8 k-points, 284 bands: 3880 s on 16 CPU cores (AMD EPYC)
r²SCAN+rVV10+U, ELF of converged orbitals (for the charges), in VASP at 600 eV, 52 atoms of S3 (C2), 8 k-points, 284 bands: 34 s on 16 CPU cores (AMD EPYC)
r²SCAN+U, self-consistent (for the charges' error bars), in VASP at 500 eV, 52 atoms of S3 (C2), 1 k-point, 284 bands: 335 s on 16 CPU cores (AMD EPYC)
HSE06, self-consistent from converged r²SCAN+U orbitals (for the charges' error bars), in VASP at 500 eV, 52 atoms of S3 (C2), 1 k-point, 272 bands: 699 s on 16 CPU cores (AMD EPYC)
Bader basins in critic2, 52 atoms of S3 (C2), grid 150×180×192: 21.7 s with 16 CPU threads (AMD EPYC)
Hirshfeld charges in critic2, 52 atoms of S3 (C2), grid 150×180×192: 19.3 s with 16 CPU threads (AMD EPYC)
